# A search for the full decomposition for F1-1: K6Rb6Tl6Hg7Au7F32

Its self-consistent runs, the preliminary ones and those for corrections included. Energies and band edges depend on the program, functional, cutoff and k-points
| Program | Functional | Cutoff (eV) | Cell | Å³/atom | k-points | Energy (eV) | Pressure (GPa) | Largest force (eV/Å) |
| --- | --- | --- | --- | --- | --- | --- | --- | --- |
| VASP | r2scan+rvv10 (spin) | 500 | Hg10Au12 | 20.494 | 6 | −1080.06531 |  | 0.0556 |
| VASP | r2scan+rvv10 | 600 | Hg10Au12 | 19.959 | 6 | −1080.37821 | 0.065 | 0.0091 |
| VASP | r2scan+rvv10 (spin) | 500 | Hg10Au12 | 19.959 | 15 | −1080.23804 |  | 0.0231 |
| VASP | r2scan+rvv10 | 500 | Hg10Au12 | 19.959 | 15 | −1080.23803 |  | 0.0203 |
| VASP | r2scan+rvv10 | 600 | Hg10Au12 | 19.959 | 21 | −1080.43556 | 0.022 | 0.0269 |
| VASP | r2scan+rvv10 (spin) | 500 | Hg2F2 | 18.699 | 12 | −108.46043 |  | 0.0770 |
| VASP | r2scan+rvv10 | 600 | Hg2F2 | 17.848 | 9 | −108.48273 | −0.116 | 0.0014 |
| VASP | r2scan+rvv10 | 600 | Hg2F2 | 17.848 | 34 | −108.48373 | 0.029 | 0.0025 |
| VASP | r2scan+rvv10 (spin) | 500 | Tl4F4 | 21.584 | 12 | −236.75973 |  | 0.0408 |
| VASP | r2scan+rvv10 | 600 | Tl4F4 | 20.552 | 10 | −236.77551 | −0.010 | 0.0044 |
| VASP | r2scan+rvv10 | 600 | Tl4F4 | 20.552 | 30 | −236.77499 | −0.029 | 0.0035 |
| VASP | r2scan+rvv10 (spin) | 500 | K8Tl4F20 | 15.714 | 6 | −416.19627 |  | 0.0569 |
| VASP | r2scan+rvv10 | 600 | K8Tl4F20 | 15.334 | 5 | −416.13934 | 0.049 | 0.0068 |
| VASP | r2scan+rvv10 | 600 | K8Tl4F20 | 15.334 | 16 | −416.14066 | 0.013 | 0.0072 |
| VASP | r2scan+rvv10 (spin) | 500 | K2Rb4Tl2F12 | 19.574 | 8 | −272.55321 |  | 0.0869 |
| VASP | r2scan+rvv10 | 600 | K2Rb4Tl2F12 | 19.142 | 5 | −272.49736 | −0.005 | 0.0040 |
| VASP | r2scan+rvv10 | 600 | K2Rb4Tl2F12 | 19.142 | 22 | −272.49731 | 0.004 | 0.0039 |
| VASP | r2scan+rvv10 (spin) | 500 | Rb16Tl22 | 42.372 | 2 | −1417.95502 |  | 0.2188 |
| VASP | r2scan+rvv10 | 600 | Rb16Tl22 | 41.848 | 2 | −1418.08788 | 0.007 | 0.0146 |
| VASP | r2scan+rvv10 | 600 | Rb16Tl22 | 41.848 | 4 | −1418.03198 | 0.004 | 0.0466 |
| VASP | r2scan+rvv10 | 600 | Rb16Tl22 | 41.848 | 8 | −1417.98172 | −0.005 | 0.0381 |
| VASP | r2scan+rvv10 (spin) | 500 | Au4Hg6Rb6 | 34.170 | 6 | −589.49335 |  | 0.0595 |
| VASP | r2scan+rvv10 | 600 | Au4Hg6Rb6 | 32.204 | 9 | −589.66499 | 0.009 | 0.0073 |
| VASP | r2scan+rvv10 (spin) | 500 | Au4Hg6Rb6 | 32.204 | 20 | −589.61664 |  | 0.0252 |
| VASP | r2scan+rvv10 | 500 | Au4Hg6Rb6 | 32.204 | 20 | −589.61666 |  | 0.0298 |
| VASP | r2scan+rvv10 | 600 | Au4Hg6Rb6 | 32.204 | 28 | −589.66804 | 0.014 | 0.0276 |
| VASP | r2scan+rvv10 (spin) | 500 | Au4K4Tl2 | 30.582 | 8 | −338.10773 |  | 0.1446 |
| VASP | r2scan+rvv10 | 600 | Au4K4Tl2 | 29.295 | 12 | −338.26767 | 0.036 | 0.0055 |
| VASP | r2scan+rvv10 (spin) | 500 | Au4K4Tl2 | 29.295 | 30 | −338.23474 |  | 0.0570 |
| VASP | r2scan+rvv10 | 500 | Au4K4Tl2 | 29.295 | 30 | −338.23474 |  | 0.0551 |
| VASP | r2scan+rvv10 | 600 | Au4K4Tl2 | 29.295 | 57 | −338.26067 | −0.010 | 0.0517 |
| VASP | r2scan+rvv10 (spin) | 500 | Rb4Tl2Au6 | 29.652 | 8 | −468.64444 |  | 0.0558 |
| VASP | r2scan+rvv10 | 600 | Rb4Tl2Au6 | 28.832 | 10 | −468.79782 | 0.039 | 0.0162 |
| VASP | r2scan+rvv10 (spin) | 500 | Rb4Tl2Au6 | 28.832 | 20 | −468.74038 |  | 0.0462 |
| VASP | r2scan+rvv10 | 500 | Rb4Tl2Au6 | 28.832 | 20 | −468.74038 |  | 0.0426 |
| VASP | r2scan+rvv10 | 600 | Rb4Tl2Au6 | 28.832 | 36 | −468.76129 | 0.106 | 0.0227 |
| VASP | r2scan+rvv10 (spin) | 500 | Hg4K1Rb1 | 33.332 | 8 | −220.35698 |  | 0.1130 |
| VASP | r2scan+rvv10 | 600 | Hg4K1Rb1 | 31.624 | 12 | −220.41199 | −0.045 | 0.0051 |
| VASP | r2scan+rvv10 (spin) | 500 | Hg4K1Rb1 | 31.624 | 30 | −220.39942 |  | 0.0885 |
| VASP | r2scan+rvv10 | 500 | Hg4K1Rb1 | 31.624 | 30 | −220.39942 |  | 0.0888 |
| VASP | r2scan+rvv10 | 600 | Hg4K1Rb1 | 31.624 | 51 | −220.43825 | 0.099 | 0.0919 |
| VASP | r2scan+rvv10 (spin) | 500 | Rb6Hg4Au6 | 31.571 | 6 | −590.75371 |  | 0.1569 |
| VASP | r2scan+rvv10 | 600 | Rb6Hg4Au6 | 30.444 | 9 | −591.00111 | 0.005 | 0.0038 |
| VASP | r2scan+rvv10 (spin) | 500 | Rb6Hg4Au6 | 30.444 | 20 | −590.97547 |  | 0.0543 |
| VASP | r2scan+rvv10 | 500 | Rb6Hg4Au6 | 30.444 | 20 | −590.97547 |  | 0.0512 |
| VASP | r2scan+rvv10 | 600 | Rb6Hg4Au6 | 30.444 | 32 | −591.00951 | −0.053 | 0.0455 |
| VASP | r2scan+rvv10 (spin) | 500 | Rb4Hg1Au3 | 37.385 | 8 | −262.55951 |  | 0.0507 |
| VASP | r2scan+rvv10 | 600 | Rb4Hg1Au3 | 36.195 | 13 | −262.59118 | 0.011 | 0.0081 |
| VASP | r2scan+rvv10 (spin) | 500 | Rb4Hg1Au3 | 36.195 | 24 | −262.57261 |  | 0.0534 |
| VASP | r2scan+rvv10 | 500 | Rb4Hg1Au3 | 36.195 | 24 | −262.57261 |  | 0.0548 |
| VASP | r2scan+rvv10 | 600 | Rb4Hg1Au3 | 36.195 | 40 | −262.61389 | −0.000 | 0.0581 |
| VASP | r2scan+rvv10 (spin) | 500 | Au4K4Tl4 | 29.214 | 8 | −443.80658 |  | 0.0481 |
| VASP | r2scan+rvv10 | 600 | Au4K4Tl4 | 28.360 | 10 | −443.75859 | 0.003 | 0.0049 |
| VASP | r2scan+rvv10 (spin) | 500 | Au4K4Tl4 | 28.360 | 20 | −443.73381 |  | 0.0960 |
| VASP | r2scan+rvv10 | 500 | Au4K4Tl4 | 28.360 | 20 | −443.73381 |  | 0.1002 |
| VASP | r2scan+rvv10 | 600 | Au4K4Tl4 | 28.360 | 36 | −443.73345 | −0.137 | 0.0860 |
| VASP | r2scan+rvv10 (spin) | 500 | K6Hg10 | 33.719 | 6 | −539.93418 |  | 0.0756 |
| VASP | r2scan+rvv10 | 600 | K6Hg10 | 31.989 | 9 | −540.22527 | −0.000 | 0.0064 |
| VASP | r2scan+rvv10 (spin) | 500 | K6Hg10 | 31.989 | 20 | −540.15239 |  | 0.0207 |
| VASP | r2scan+rvv10 | 500 | K6Hg10 | 31.989 | 20 | −540.15239 |  | 0.0187 |
| VASP | r2scan+rvv10 | 600 | K6Hg10 | 31.989 | 28 | −540.25910 | 0.071 | 0.0446 |
| VASP | r2scan+rvv10 (spin) | 500 | K4Hg2Au2 | 34.851 | 8 | −231.05588 |  | 0.0625 |
| VASP | r2scan+rvv10 | 600 | K4Hg2Au2 | 33.778 | 14 | −231.13331 | −0.004 | 0.0051 |
| VASP | r2scan+rvv10 (spin) | 500 | K4Hg2Au2 | 33.778 | 33 | −231.08058 |  | 0.0584 |
| VASP | r2scan+rvv10 | 500 | K4Hg2Au2 | 33.778 | 33 | −231.08058 |  | 0.0662 |
| VASP | r2scan+rvv10 | 600 | K4Hg2Au2 | 33.778 | 56 | −231.12633 | 0.029 | 0.0357 |
| VASP | r2scan+rvv10 (spin) | 500 | K6Hg4Au6 | 29.256 | 6 | −544.77145 |  | 0.1554 |
| VASP | r2scan+rvv10 | 600 | K6Hg4Au6 | 28.178 | 9 | −544.91966 | 0.073 | 0.0105 |
| VASP | r2scan+rvv10 (spin) | 500 | K6Hg4Au6 | 28.178 | 20 | −544.91215 |  | 0.0255 |
| VASP | r2scan+rvv10 | 500 | K6Hg4Au6 | 28.178 | 20 | −544.91215 |  | 0.0265 |
| VASP | r2scan+rvv10 | 600 | K6Hg4Au6 | 28.178 | 32 | −544.97046 | −0.055 | 0.0417 |
| VASP | r2scan+rvv10 (spin) | 500 | Rb6Hg2Au6 | 33.529 | 6 | −492.95161 |  | 0.0907 |
| VASP | r2scan+rvv10 | 600 | Rb6Hg2Au6 | 32.267 | 9 | −493.02868 | 0.013 | 0.0052 |
| VASP | r2scan+rvv10 (spin) | 500 | Rb6Hg2Au6 | 32.267 | 21 | −492.97038 |  | 0.0256 |
| VASP | r2scan+rvv10 | 500 | Rb6Hg2Au6 | 32.267 | 21 | −492.97037 |  | 0.0216 |
| VASP | r2scan+rvv10 | 600 | Rb6Hg2Au6 | 32.267 | 39 | −493.02216 | 0.069 | 0.0438 |
| VASP | r2scan+rvv10 (spin) | 500 | K4Hg4Tl4 | 32.950 | 6 | −440.39204 |  | 0.1066 |
| VASP | r2scan+rvv10 | 600 | K4Hg4Tl4 | 31.543 | 10 | −440.53501 | −0.008 | 0.0122 |
| VASP | r2scan+rvv10 (spin) | 500 | K4Hg4Tl4 | 31.543 | 18 | −440.51796 |  | 0.0354 |
| VASP | r2scan+rvv10 | 500 | K4Hg4Tl4 | 31.543 | 18 | −440.51797 |  | 0.0353 |
| VASP | r2scan+rvv10 | 600 | K4Hg4Tl4 | 31.543 | 35 | −440.56847 | 0.126 | 0.0421 |
| VASP | r2scan+rvv10 (spin) | 500 | K2Hg4 | 31.706 | 8 | −212.68659 |  | 0.0965 |
| VASP | r2scan+rvv10 | 600 | K2Hg4 | 30.197 | 12 | −212.76719 | −0.013 | 0.0037 |
| VASP | r2scan+rvv10 (spin) | 500 | K2Hg4 | 30.197 | 31 | −212.74852 |  | 0.0977 |
| VASP | r2scan+rvv10 | 500 | K2Hg4 | 30.197 | 31 | −212.74852 |  | 0.1008 |
| VASP | r2scan+rvv10 | 600 | K2Hg4 | 30.197 | 54 | −212.77185 | 0.010 | 0.0795 |
| VASP | r2scan+rvv10 (spin) | 500 | Rb2Hg4 | 34.799 | 8 | −228.04852 |  | 0.0926 |
| VASP | r2scan+rvv10 | 600 | Rb2Hg4 | 33.307 | 12 | −228.10573 | −0.005 | 0.0021 |
| VASP | r2scan+rvv10 (spin) | 500 | Rb2Hg4 | 33.307 | 30 | −228.10522 |  | 0.0663 |
| VASP | r2scan+rvv10 | 500 | Rb2Hg4 | 33.307 | 30 | −228.10522 |  | 0.0666 |
| VASP | r2scan+rvv10 | 600 | Rb2Hg4 | 33.307 | 51 | −228.14146 | −0.059 | 0.0481 |
| VASP | r2scan+rvv10 (spin) | 500 | K6Hg6Au4 | 31.431 | 6 | −543.42090 |  | 0.0781 |
| VASP | r2scan+rvv10 | 600 | K6Hg6Au4 | 29.335 | 9 | −543.62807 | 0.002 | 0.0094 |
| VASP | r2scan+rvv10 (spin) | 500 | K6Hg6Au4 | 29.335 | 20 | −543.55964 |  | 0.0213 |
| VASP | r2scan+rvv10 | 500 | K6Hg6Au4 | 29.335 | 20 | −543.55964 |  | 0.0172 |
| VASP | r2scan+rvv10 | 600 | K6Hg6Au4 | 29.335 | 32 | −543.62578 | 0.040 | 0.0298 |
